# More states and competing phases in DFT: BaZn3Au5

DFT here is VASP in r²SCAN+rVV10.

BaZn6Au7, as DFT relaxed it:
P1; a 8.951, b 8.970, c 12.582, α 90.0, β 90.0, γ 87.5
Ba 0.999 0.510 0.739
Ba 0.995 0.513 0.254
Ba 0.495 0.012 0.246
Ba 0.491 0.016 0.747
Zn 0.494 0.512 0.489
Zn 0.433 0.216 0.495
Zn 0.678 0.325 0.380
Zn 0.812 0.833 0.613
Zn 0.313 0.695 0.604
Zn 0.174 0.189 0.382
Zn 0.179 0.192 0.615
Zn 0.995 0.012 0.500
Zn 0.677 0.329 0.604
Zn 0.312 0.701 0.381
Zn 0.555 0.809 0.495
Zn 0.814 0.835 0.382
Zn 0.816 0.191 0.885
Zn 0.178 0.832 0.113
Zn 0.170 0.833 0.886
Zn 0.325 0.342 0.107
Zn 0.819 0.199 0.114
Zn 0.666 0.683 0.878
Zn 0.663 0.682 0.108
Zn 0.293 0.077 0.996
Zn 0.494 0.511 0.988
Zn 0.699 0.942 0.996
Zn 0.923 0.719 0.996
Zn 0.061 0.309 0.995
Au 0.861 0.128 0.684
Au 0.115 0.896 0.309
Au 0.042 0.722 0.496
Au 0.857 0.872 0.818
Au 0.875 0.129 0.309
Au 0.136 0.157 0.176
Au 0.116 0.139 0.814
Au 0.853 0.868 0.177
Au 0.948 0.301 0.499
Au 0.994 0.012 0.003
Au 0.688 0.062 0.495
Au 0.299 0.964 0.498
Au 0.208 0.459 0.492
Au 0.781 0.564 0.494
Au 0.365 0.626 0.179
Au 0.637 0.394 0.807
Au 0.626 0.399 0.180
Au 0.380 0.365 0.313
Au 0.117 0.884 0.685
Au 0.358 0.639 0.808
Au 0.608 0.659 0.314
Au 0.389 0.376 0.671
Au 0.318 0.334 0.885
Au 0.605 0.654 0.674
Au 0.174 0.575 0.002
Au 0.807 0.458 0.995
Au 0.560 0.197 0.003
Au 0.439 0.819 0.994
Ba has 24 neighbours at 3.39–3.83 Å; Zn has 11 or 12 neighbours at 2.54–3.83 Å; Au has 10 to 12 neighbours at 2.54–3.81 Å.

The relaxation of BaZn6Au7 on the coarser k-mesh, printed by the script:
step    energy/eV  volume/Å³  force/(eV/Å)  pressure/GPa  cycles
   1  -1717.54303   1000.686         0.268         1.113      13
   2  -1717.72374    1006.32        0.0781         0.339      14
   3  -1717.73978   1009.309        0.0189         0.049      16

VASP's OSZICAR for BaZn6Au7, on the final 4×4×3 k-mesh:
       N       E                     dE             d eps       ncg     rms          rms(c)
DAV:   1    -0.171776297145E+04   -0.17178E+04   -0.17912E+01 37344   0.456E+01    0.141E+01
DAV:   2    -0.171727591222E+04    0.48706E+00   -0.67659E+00 38160   0.445E+01    0.104E+01
DAV:   3    -0.171735221907E+04   -0.76307E-01   -0.17683E+00 38364   0.255E+01    0.802E+00
DAV:   4    -0.171737805190E+04   -0.25833E-01   -0.81641E-01 39708   0.171E+01    0.134E+00
DAV:   5    -0.171738371342E+04   -0.56615E-02   -0.32088E-01 39840   0.791E+00    0.112E+00
DAV:   6    -0.171739443275E+04   -0.10719E-01   -0.13082E-01 40548   0.328E+00    0.557E-01
DAV:   7    -0.171739639594E+04   -0.19632E-02   -0.37415E-02 41892   0.243E+00    0.385E-01
DAV:   8    -0.171739687821E+04   -0.48227E-03   -0.11738E-02 35808   0.215E+00    0.253E-01
DAV:   9    -0.171739709384E+04   -0.21563E-03   -0.45633E-03 40440   0.716E-01    0.797E-02
DAV:  10    -0.171739710928E+04   -0.15443E-04   -0.11419E-03 29940   0.475E-01    0.544E-02
DAV:  11    -0.171739709605E+04    0.13224E-04   -0.53310E-04 26592   0.265E-01    0.327E-02
DAV:  12    -0.171739703776E+04    0.58296E-04   -0.20473E-04 21096   0.122E-01    0.152E-02
DAV:  13    -0.171739703630E+04    0.14591E-05   -0.73643E-05 19908   0.105E-01
   1 F= -.17173970E+04 E0= -.17173415E+04  d E =-.111125E+00

Ba2Zn5Au10, as DFT relaxed it:
P21/m; a 4.596, b 11.183, c 13.480, α 90.0, β 91.0, γ 90.0
Ba 2e 0.784 0.750 0.412
Ba 2e 0.221 0.250 0.915
Zn 4f 0.745 0.946 0.635
Zn 2e 0.380 0.750 0.639
Zn 4f 0.746 0.562 0.862
Au 4f 0.718 0.369 0.752
Au 2e 0.403 0.750 0.857
Au 4f 0.247 0.559 0.537
Au 4f 0.230 0.524 0.751
Au 4f 0.243 0.553 0.965
Au 2e 0.888 0.750 0.732
Ba has 18 neighbours at 3.43–4.60 Å; Zn has 9 to 11 neighbours at 2.60–4.08 Å; Au has 9 to 13 neighbours at 2.60–3.79 Å.

The relaxation of Ba2Zn5Au10 on the coarser k-mesh, printed by the script:
step    energy/eV  volume/Å³  force/(eV/Å)  pressure/GPa  cycles
   1  -1197.28074    684.792        0.1742         1.167      21
   2  -1197.35397    692.211        0.0596         0.187      15
   3  -1197.36097    695.626        0.0585          0.19      15
   4  -1197.36222    697.482         0.023        -0.357      16
   5  -1197.36461      695.2        0.0383         0.044      14
   6  -1197.44891      695.2         0.081        -0.261      16
   7   -1197.4783     692.78        0.0258         -0.02      16

VASP's OSZICAR for Ba2Zn5Au10, on the final 7×3×3 k-mesh:
       N       E                     dE             d eps       ncg     rms          rms(c)
DAV:   1    -0.119937460260E+04   -0.11994E+04   -0.14119E+01 21696   0.655E+01    0.109E+01
DAV:   2    -0.119744022713E+04    0.19344E+01   -0.71243E+00 22472   0.672E+01    0.131E+01
DAV:   3    -0.119751959588E+04   -0.79369E-01   -0.25658E+00 24296   0.163E+01    0.125E+01
DAV:   4    -0.119759963884E+04   -0.80043E-01   -0.55502E-01 22888   0.517E+00    0.149E+01
DAV:   5    -0.119756247761E+04    0.37161E-01   -0.14311E-01 23752   0.560E+00    0.104E+01
DAV:   6    -0.119752300909E+04    0.39469E-01   -0.12115E-01 23032   0.461E+00    0.553E+00
DAV:   7    -0.119751511298E+04    0.78961E-02   -0.38759E-02 25312   0.155E+00    0.421E+00
DAV:   8    -0.119751203377E+04    0.30792E-02   -0.64682E-03 25744   0.971E-01    0.368E+00
DAV:   9    -0.119750800265E+04    0.40311E-02   -0.56626E-03 25280   0.575E-01    0.272E+00
DAV:  10    -0.119750445407E+04    0.35486E-02   -0.89907E-03 24600   0.178E+00    0.120E+00
DAV:  11    -0.119750424103E+04    0.21304E-03   -0.73118E-03 24264   0.149E+00    0.645E-01
DAV:  12    -0.119750435415E+04   -0.11312E-03   -0.24625E-03 23312   0.403E-01    0.454E-01
DAV:  13    -0.119750439883E+04   -0.44685E-04   -0.48389E-04 20232   0.491E-01    0.410E-01
DAV:  14    -0.119750438771E+04    0.11120E-04   -0.27540E-04 23512   0.260E-01    0.256E-01
DAV:  15    -0.119750440071E+04   -0.13000E-04   -0.10391E-04 16440   0.155E-01    0.124E-01
DAV:  16    -0.119750442664E+04   -0.25925E-04   -0.12017E-04 14232   0.822E-02    0.675E-02
DAV:  17    -0.119750442922E+04   -0.25782E-05   -0.42348E-05 11224   0.590E-02
   1 F= -.11975044E+04 E0= -.11974770E+04  d E =-.549030E-01

Ba2Zn5Au8, as DFT relaxed it:
P1; a 5.378, b 10.848, c 11.006, α 71.7, β 87.8, γ 77.7
Ba 0.191 0.984 0.038
Ba 0.693 0.975 0.542
Ba 0.980 0.482 0.281
Ba 0.410 0.461 0.802
Zn 0.508 0.818 0.843
Zn 0.376 0.155 0.233
Zn 0.871 0.148 0.240
Zn 0.002 0.808 0.852
Zn 0.083 0.703 0.470
Zn 0.789 0.260 0.599
Zn 0.593 0.700 0.490
Zn 0.428 0.706 0.266
Zn 0.810 0.573 0.970
Zn 0.299 0.258 0.615
Au 0.537 0.394 0.112
Au 0.945 0.479 0.593
Au 0.443 0.491 0.475
Au 0.562 0.276 0.380
Au 0.222 0.927 0.356
Au 0.748 0.875 0.278
Au 0.160 0.029 0.718
Au 0.636 0.068 0.809
Au 0.270 0.787 0.645
Au 0.961 0.261 0.819
Au 0.311 0.661 0.049
Au 0.114 0.162 0.444
Au 0.065 0.322 0.042
Au 0.763 0.775 0.068
Au 0.630 0.162 0.025
Au 0.822 0.672 0.720
Ba has 13 to 18 neighbours at 3.12–3.81 Å; Zn has 10 to 12 neighbours at 2.61–4.02 Å; Au has 8 to 12 neighbours at 2.61–3.94 Å.

The relaxation of Ba2Zn5Au8 on the coarser k-mesh, printed by the script:
step   energy/eV  volume/Å³  force/(eV/Å)  pressure/GPa  cycles
   1  -998.99218    587.952         0.158         1.192      41
   2   -999.0387    595.622        0.0812        -0.101      15
   3    -999.027    596.164         0.159        -0.039      16
   4  -999.04406    595.409        0.0173        -0.054      14

VASP's OSZICAR for Ba2Zn5Au8, on the final 6×4×3 k-mesh:
       N       E                     dE             d eps       ncg     rms          rms(c)
DAV:   1    -0.999673658384E+03   -0.99967E+03   -0.12362E+01 32872   0.442E+01    0.761E+00
DAV:   2    -0.998685170641E+03    0.98849E+00   -0.35825E+00 35512   0.431E+01    0.108E+01
DAV:   3    -0.998824217315E+03   -0.13905E+00   -0.16419E+00 35856   0.954E+00    0.111E+01
DAV:   4    -0.998844017503E+03   -0.19800E-01   -0.11089E-01 36128   0.205E+00    0.118E+01
DAV:   5    -0.998937473888E+03   -0.93456E-01   -0.70323E-01 30224   0.257E+01    0.253E+00
DAV:   6    -0.998810526638E+03    0.12695E+00   -0.34854E-01 32224   0.173E+01    0.241E+00
DAV:   7    -0.998806880557E+03    0.36461E-02   -0.67988E-02 35576   0.399E+00    0.206E+00
DAV:   8    -0.998808361983E+03   -0.14814E-02   -0.21550E-02 33840   0.147E+00    0.178E+00
DAV:   9    -0.998803063781E+03    0.52982E-02   -0.17567E-02 31832   0.305E+00    0.123E+00
DAV:  10    -0.998802205148E+03    0.85863E-03   -0.67167E-03 34712   0.149E+00    0.650E-01
DAV:  11    -0.998802317475E+03   -0.11233E-03   -0.18265E-03 38256   0.444E-01    0.467E-01
DAV:  12    -0.998802218033E+03    0.99442E-04   -0.58975E-04 31032   0.381E-01    0.305E-01
DAV:  13    -0.998802199443E+03    0.18590E-04   -0.29270E-04 36304   0.210E-01    0.116E-01
DAV:  14    -0.998802211352E+03   -0.11909E-04   -0.46135E-05 18328   0.838E-02    0.679E-02
DAV:  15    -0.998802226090E+03   -0.14738E-04   -0.64032E-05 20672   0.599E-02    0.335E-02
DAV:  16    -0.998802244048E+03   -0.17958E-04   -0.20445E-05 14736   0.828E-02    0.172E-02
DAV:  17    -0.998802251280E+03   -0.72317E-05   -0.19903E-05 13952   0.265E-02
   1 F= -.99880225E+03 E0= -.99878017E+03  d E =-.441537E-01

Ba2Zn5Au7, as DFT relaxed it:
Pm; a 7.969, b 4.186, c 8.395, α 90.0, β 90.3, γ 90.0
Ba 1b 0.001 0.500 0.237
Ba 1a 0.500 0.000 0.739
Zn 1a 0.626 0.000 0.139
Zn 1a 0.906 0.000 0.867
Zn 1b 0.131 0.500 0.828
Zn 1b 0.561 0.500 0.383
Zn 1a 0.066 0.000 0.582
Au 1a 0.204 0.000 0.997
Au 1b 0.734 0.500 0.960
Au 1b 0.413 0.500 0.091
Au 1a 0.344 0.000 0.330
Au 1a 0.752 0.000 0.433
Au 1b 0.257 0.500 0.537
Au 1b 0.859 0.500 0.639
Ba has 15 or 20 neighbours at 3.14–4.19 Å; Zn has 9 to 11 neighbours at 2.59–3.82 Å; Au has 8 to 12 neighbours at 2.59–3.70 Å.

The relaxation of Ba2Zn5Au7 on the coarser k-mesh, printed by the script:
step   energy/eV  volume/Å³  force/(eV/Å)  pressure/GPa  cycles
   1  -449.65654    277.563        0.2308         0.788      13
   2  -449.69606    279.997        0.0496         0.015      14
   3  -449.69797    280.124        0.0208        -0.092      14
   4  -449.69836    279.933        0.0055         0.118      19
   5   -449.6982    280.181        0.0065        -0.259      15
   6  -449.69835    280.003        0.0042        -0.072      16

VASP's OSZICAR for Ba2Zn5Au7, on the final 8×4×4 k-mesh:
       N       E                     dE             d eps       ncg     rms          rms(c)
DAV:   1    -0.450796471916E+03   -0.45080E+03   -0.10525E+01 18888   0.733E+01    0.165E+01
DAV:   2    -0.449488674899E+03    0.13078E+01   -0.46686E+00 18024   0.499E+01    0.900E+00
DAV:   3    -0.449529086259E+03   -0.40411E-01   -0.11769E+00 22304   0.159E+01    0.263E+00
DAV:   4    -0.449527830746E+03    0.12555E-02   -0.16010E-01 22584   0.100E+01    0.112E+00
DAV:   5    -0.449528060219E+03   -0.22947E-03   -0.30624E-02 21448   0.542E+00    0.352E-01
DAV:   6    -0.449528523390E+03   -0.46317E-03   -0.98317E-03 21808   0.238E+00    0.187E-01
DAV:   7    -0.449528698081E+03   -0.17469E-03   -0.32860E-03 19344   0.118E+00    0.113E-01
DAV:   8    -0.449528731506E+03   -0.33426E-04   -0.13075E-03 18536   0.102E+00    0.557E-02
DAV:   9    -0.449528736117E+03   -0.46107E-05   -0.40210E-04 17328   0.526E-01    0.208E-02
DAV:  10    -0.449528741818E+03   -0.57013E-05   -0.24037E-04 14904   0.190E-01    0.225E-02
DAV:  11    -0.449528738670E+03    0.31480E-05   -0.22345E-05 10824   0.874E-02
   1 F= -.44952874E+03 E0= -.44951508E+03  d E =-.273084E-01

BaZn4Au5, as DFT relaxed it:
P1; a 5.335, b 7.140, c 15.483, α 97.4, β 91.8, γ 90.2
Ba 0.333 0.657 0.979
Ba 0.879 0.764 0.369
Ba 0.796 0.066 0.667
Zn 0.602 0.008 0.176
Zn 0.102 0.007 0.176
Zn 0.100 0.395 0.181
Zn 0.601 0.395 0.183
Zn 0.430 0.615 0.488
Zn 0.619 0.271 0.451
Zn 0.097 0.288 0.453
Zn 0.835 0.351 0.028
Zn 0.082 0.131 0.907
Zn 0.572 0.132 0.908
Zn 0.566 0.580 0.729
Zn 0.054 0.572 0.736
Au 0.341 0.186 0.058
Au 0.357 0.453 0.335
Au 0.845 0.676 0.128
Au 0.838 0.974 0.028
Au 0.356 0.714 0.217
Au 0.863 0.230 0.299
Au 0.236 0.766 0.623
Au 0.361 0.985 0.501
Au 0.366 0.051 0.327
Au 0.317 0.341 0.607
Au 0.822 0.507 0.578
Au 0.823 0.419 0.860
Au 0.319 0.895 0.794
Au 0.318 0.298 0.788
Au 0.819 0.813 0.851
Ba has 12 to 22 neighbours at 3.22–4.87 Å; Zn has 8 to 12 neighbours at 2.47–4.10 Å; Au has 8 to 12 neighbours at 2.47–4.06 Å.

The relaxation of BaZn4Au5 on the coarser k-mesh, printed by the script:
step   energy/eV  volume/Å³  force/(eV/Å)  pressure/GPa  cycles
   1  -938.11509    579.921        0.1552         0.806      22
   2  -938.14736    584.685        0.0241        -0.058      14

VASP's OSZICAR for BaZn4Au5, on the final 6×5×2 k-mesh:
       N       E                     dE             d eps       ncg     rms          rms(c)
DAV:   1    -0.945226763361E+03   -0.94523E+03   -0.26783E+01 27080   0.143E+02    0.147E+01
DAV:   2    -0.942507539372E+03    0.27192E+01   -0.44389E+01 25240   0.198E+02    0.151E+01
DAV:   3    -0.937571914880E+03    0.49356E+01   -0.16101E+01 28424   0.682E+01    0.936E+00
DAV:   4    -0.938115936361E+03   -0.54402E+00   -0.39049E+00 27600   0.142E+01    0.146E+01
DAV:   5    -0.938141418776E+03   -0.25482E-01   -0.44391E-01 27680   0.987E+00    0.102E+01
DAV:   6    -0.938105886845E+03    0.35532E-01   -0.16848E-01 29600   0.802E+00    0.662E+00
DAV:   7    -0.938085697608E+03    0.20189E-01   -0.56645E-02 27376   0.633E+00    0.517E+00
DAV:   8    -0.938070918162E+03    0.14779E-01   -0.36132E-02 30720   0.350E+00    0.436E+00
DAV:   9    -0.938065394980E+03    0.55232E-02   -0.16513E-02 30960   0.108E+00    0.375E+00
DAV:  10    -0.938060918208E+03    0.44768E-02   -0.40990E-03 30240   0.585E-01    0.329E+00
DAV:  11    -0.938047064956E+03    0.13853E-01   -0.14515E-02 29464   0.220E+00    0.208E+00
DAV:  12    -0.938040199414E+03    0.68655E-02   -0.25132E-02 31264   0.238E+00    0.778E-01
DAV:  13    -0.938041230170E+03   -0.10308E-02   -0.89852E-03 29424   0.876E-01    0.689E-01
DAV:  14    -0.938041267563E+03   -0.37393E-04   -0.85649E-04 26544   0.294E-01    0.663E-01
DAV:  15    -0.938041856966E+03   -0.58940E-03   -0.49713E-04 25080   0.617E-01    0.790E-01
DAV:  16    -0.938044155166E+03   -0.22982E-02   -0.35134E-03 28344   0.159E+00    0.966E-01
DAV:  17    -0.938041030670E+03    0.31245E-02   -0.46147E-03 27600   0.122E+00    0.271E-01
DAV:  18    -0.938041003825E+03    0.26845E-04   -0.11348E-03 29776   0.414E-01    0.249E-01
DAV:  19    -0.938040937655E+03    0.66170E-04   -0.88647E-05 20032   0.124E-01    0.198E-01
DAV:  20    -0.938040651748E+03    0.28591E-03   -0.44349E-04 24008   0.502E-01    0.139E-01
DAV:  21    -0.938040546603E+03    0.10515E-03   -0.32750E-04 29840   0.277E-01    0.738E-02
DAV:  22    -0.938040509861E+03    0.36741E-04   -0.12955E-04 19040   0.148E-01    0.662E-02
DAV:  23    -0.938040504550E+03    0.53108E-05   -0.31381E-05 13784   0.703E-02
   1 F= -.93804050E+03 E0= -.93801804E+03  d E =-.449246E-01

BaZn3Au4, as DFT relaxed it:
P1; a 7.123, b 8.686, c 8.744, α 119.5, β 90.3, γ 90.1
Ba 0.001 0.661 0.005
Ba 0.498 0.987 0.663
Ba 0.498 0.331 0.342
Zn 0.996 0.344 0.521
Zn 0.999 0.823 0.485
Zn 0.000 0.166 0.687
Zn 0.002 0.964 0.824
Zn 0.504 0.659 0.814
Zn 0.006 0.133 0.174
Zn 0.807 0.278 0.000
Zn 0.499 0.450 0.003
Zn 0.501 0.865 0.198
Au 0.694 0.665 0.287
Au 0.300 0.664 0.291
Au 0.798 0.659 0.642
Au 0.203 0.658 0.638
Au 0.201 0.029 0.375
Au 0.705 0.364 0.724
Au 0.194 0.279 0.988
Au 0.302 0.951 0.999
Au 0.700 0.967 0.001
Au 0.800 0.030 0.375
Au 0.989 0.470 0.308
Au 0.298 0.367 0.712
Ba has 17 to 22 neighbours at 3.27–5.01 Å; Zn has 10 to 12 neighbours at 2.56–4.01 Å; Au has 9 to 12 neighbours at 2.56–3.88 Å.

The relaxation of BaZn3Au4 on the coarser k-mesh, printed by the script:
step   energy/eV  volume/Å³  force/(eV/Å)  pressure/GPa  cycles
   1  -762.99589    466.067        0.1672         1.041      14
   2  -763.04904    471.344        0.0286         0.027      17
   3  -762.97218    471.344        0.1035          0.06      14
   4  -762.98222    471.367        0.0141        -0.138      13
   5  -763.03889    471.367        0.0853        -0.032      14
   6  -763.04981     471.29        0.0146         0.004      13
   7   -762.9721     471.29        0.0951        -0.054      14
   8  -762.98246    470.752        0.0157        -0.015      14

VASP's OSZICAR for BaZn3Au4, on the final 5×5×5 k-mesh:
       N       E                     dE             d eps       ncg     rms          rms(c)
DAV:   1    -0.764209564799E+03   -0.76421E+03   -0.12499E+01 46665   0.411E+01    0.585E+00
DAV:   2    -0.762956424424E+03    0.12531E+01   -0.43901E+00 50280   0.447E+01    0.991E+00
DAV:   3    -0.763033038567E+03   -0.76614E-01   -0.10971E+00 52935   0.758E+00    0.878E+00
DAV:   4    -0.763026672897E+03    0.63657E-02   -0.10859E-01 45285   0.619E+00    0.522E+00
DAV:   5    -0.763004038757E+03    0.22634E-01   -0.11723E-01 45975   0.756E+00    0.165E+00
DAV:   6    -0.763003438008E+03    0.60075E-03   -0.30832E-02 48075   0.427E+00    0.999E-01
DAV:   7    -0.763003203909E+03    0.23410E-03   -0.57611E-03 51375   0.661E-01    0.686E-01
DAV:   8    -0.763002928877E+03    0.27503E-03   -0.13622E-03 49845   0.105E+00    0.457E-01
DAV:   9    -0.763002863181E+03    0.65696E-04   -0.11251E-03 52950   0.448E-01    0.143E-01
DAV:  10    -0.763002893517E+03   -0.30336E-04   -0.27344E-04 51045   0.183E-01    0.829E-02
DAV:  11    -0.763002906120E+03   -0.12602E-04   -0.26482E-05 23745   0.819E-02    0.578E-02
DAV:  12    -0.763002935582E+03   -0.29462E-04   -0.53184E-05 30690   0.123E-01    0.844E-03
DAV:  13    -0.763002936122E+03   -0.54078E-06   -0.26160E-05 24990   0.663E-02
   1 F= -.76300294E+03 E0= -.76298246E+03  d E =-.409536E-01

